# Fermi surface and conduction: Y2Ti3Pb3H30, polymorph S27

The nominal charges in Y2Ti3Pb3H30 are Y +3, Ti +4, Pb +4 and H -1.

The Fermi surface of state S27, which stands for 100% of the polymorph at 300 K (VASP, r²SCAN without spin polarisation or U; no spin–orbit coupling; BoltzTraP2; directions are Cartesian; ± is the change on a mesh twice as coarse)
| Quantity at 300 K | Value |
| --- | --- |
| Bands that are partly filled | 5 |
| The widest one's width (eV) | 2.52 |
| States per eV and atom | 0.200 ± 0.005 |
| Mean σ/τ (10¹⁹ S/(m s)) | 7.0 ± 0.9 |
| Unscreened plasma energy along (0.01, 0.00, 1.00) (eV) | under 0.01 |
| Unscreened plasma energy along (1.00, 0.00, −0.01) (eV) | 2.20 ± 0.13 |
| Unscreened plasma energy along (0.00, 1.00, 0.00) (eV) | 2.32 ± 0.16 |
| Root mean square speed (10⁶ m/s) | 0.30 |
| Resistivity times free path, for grains side by side (10⁻¹⁶ Ω m²) | 57.8 ± 0.5 |
| Seebeck coefficient with one time between collisions (μV/K) | −3 ± 6 |

Conditions
The crystal conducts over twenty times worse along (0.01, 0.00, 1.00) than across it, so band transport hardly applies that way. Spin–orbit coupling, which is strong on Pb, may split bands and reshape the sheets.

Wall time and hardware
VASP, r²SCAN, the density and the bands on the dense mesh, with their sums; 38 atoms; 10569 s on 60 CPUs (AMD EPYC)
